# A search under pressure: Sc2SnI8

DFT here is VASP in r²SCAN+rVV10.

S1 at 5 GPa, as DFT relaxed it:
P-1; a 6.938, b 7.452, c 16.000, α 79.1, β 78.3, γ 62.9
Sc 2i 0.248 0.560 0.441
Sc 2i 0.237 0.799 0.200
Sn 2i 0.734 0.938 0.073
I 2i 0.240 0.167 0.115
I 2i 0.787 0.790 0.470
I 2i 0.224 0.677 0.043
I 2i 0.288 0.908 0.351
I 2i 0.693 0.573 0.167
I 2i 0.779 0.026 0.237
I 2i 0.708 0.334 0.406
I 2i 0.803 0.549 0.711
Sc has 6 I at 2.81–2.86 Å; Sn has 6 I at 2.93–3.21 Å.

VASP's OSZICAR for S1 at 5 GPa, and the stress from its OUTCAR, to which the script adds a correction for the finite basis (the Pulay stress):
       N       E                     dE             d eps       ncg     rms          rms(c)
DAV:   1    -0.516630296307E+03   -0.51663E+03   -0.60012E+00  8576   0.126E+01    0.477E+00
DAV:   2    -0.516611412568E+03    0.18884E-01   -0.62554E-01  9488   0.609E+00    0.346E+00
DAV:   3    -0.516621080350E+03   -0.96678E-02   -0.72541E-02  9224   0.204E+00    0.174E+00
DAV:   4    -0.516624742887E+03   -0.36625E-02   -0.26598E-02  8968   0.707E-01    0.257E-01
DAV:   5    -0.516624985813E+03   -0.24293E-03   -0.66621E-03  8728   0.393E-01    0.359E-01
DAV:   6    -0.516625021192E+03   -0.35379E-04   -0.50218E-04  7520   0.116E-01    0.380E-01
DAV:   7    -0.516625009352E+03    0.11840E-04   -0.24028E-05  5000   0.457E-02    0.379E-01
DAV:   8    -0.516625152082E+03   -0.14273E-03   -0.23417E-03  7736   0.193E-01    0.371E-01
DAV:   9    -0.516625057705E+03    0.94377E-04   -0.12263E-03  7136   0.127E-01    0.340E-01
DAV:  10    -0.516624845142E+03    0.21256E-03   -0.13730E-04  7504   0.702E-02    0.273E-01
DAV:  11    -0.516624668976E+03    0.17617E-03   -0.25267E-04  8392   0.691E-02    0.182E-01
DAV:  12    -0.516624644274E+03    0.24702E-04   -0.53430E-05  6024   0.289E-02    0.172E-01
DAV:  13    -0.516624625543E+03    0.18731E-04   -0.48617E-06  3656   0.272E-02    0.154E-01
DAV:  14    -0.516624586546E+03    0.38998E-04   -0.24946E-05  4600   0.362E-02    0.113E-01
DAV:  15    -0.516624583452E+03    0.30941E-05   -0.57403E-06  3272   0.449E-02
   1 F= -.51662458E+03 E0= -.51662458E+03  d E =-.483942E-33
  in kB      48.09067    48.22864    47.26680    -0.18483     0.33860     0.23684
  external pressure =       47.86 kB  Pullay stress =        0.00 kB

S1288 at 5 GPa, as DFT relaxed it:
P2/m; a 12.805, b 4.042, c 14.846, α 90.0, β 113.4, γ 90.0
Sc 2m 0.662 0.000 0.370
Sc 1d 0.500 0.000 0.000
Sc 1a 0.000 0.000 0.000
Sn 2n 0.847 0.500 0.695
I 2n 0.831 0.500 0.437
I 2m 0.316 0.000 0.813
I 2n 0.494 0.500 0.316
I 2n 0.617 0.500 0.947
I 2m 0.657 0.000 0.558
I 2m 0.788 0.000 0.842
I 2m 0.998 0.000 0.332
I 2n 0.076 0.500 0.903
Sc has 6 I at 2.80–2.87 Å; Sn has 7 I at 2.97–3.31 Å.

VASP's OSZICAR for S1288 at 5 GPa, and the stress from its OUTCAR, to which the script adds a correction for the finite basis (the Pulay stress):
       N       E                     dE             d eps       ncg     rms          rms(c)
DAV:   1    -0.516102901403E+03   -0.51610E+03   -0.59285E+00  6488   0.119E+01    0.456E+00
DAV:   2    -0.516117270569E+03   -0.14369E-01   -0.57264E-01  7536   0.585E+00    0.340E+00
DAV:   3    -0.516125794400E+03   -0.85238E-02   -0.66030E-02  7432   0.191E+00    0.157E+00
DAV:   4    -0.516128217724E+03   -0.24233E-02   -0.22947E-02  7160   0.656E-01    0.276E-01
DAV:   5    -0.516128448877E+03   -0.23115E-03   -0.57385E-03  6872   0.350E-01    0.371E-01
DAV:   6    -0.516128482579E+03   -0.33701E-04   -0.41050E-04  6152   0.105E-01    0.394E-01
DAV:   7    -0.516128454089E+03    0.28489E-04   -0.26840E-05  4000   0.378E-02    0.376E-01
DAV:   8    -0.516128282086E+03    0.17200E-03   -0.99927E-04  6440   0.112E-01    0.276E-01
DAV:   9    -0.516128233730E+03    0.48355E-04   -0.27685E-04  5528   0.712E-02    0.250E-01
DAV:  10    -0.516128186641E+03    0.47090E-04   -0.24057E-05  4224   0.390E-02    0.212E-01
DAV:  11    -0.516128089901E+03    0.96740E-04   -0.10880E-04  5768   0.530E-02    0.121E-01
DAV:  12    -0.516128080872E+03    0.90287E-05   -0.28824E-05  4104   0.319E-02    0.104E-01
DAV:  13    -0.516128072849E+03    0.80230E-05   -0.35831E-06  2776   0.361E-02    0.862E-02
DAV:  14    -0.516128053183E+03    0.19666E-04   -0.94536E-06  3000   0.282E-02    0.436E-02
DAV:  15    -0.516128046153E+03    0.70303E-05   -0.56446E-06  2592   0.404E-02    0.270E-02
DAV:  16    -0.516128046103E+03    0.49627E-07   -0.49336E-06  2488   0.347E-02
   1 F= -.51612805E+03 E0= -.51612805E+03  d E =-.132520E-27
  in kB      49.89426    42.04664    49.83031     0.00000     0.00000    -0.21597
  external pressure =       47.26 kB  Pullay stress =        0.00 kB

S19 at 5 GPa, as DFT relaxed it:
P-1; a 6.933, b 7.515, c 13.780, α 84.8, β 89.4, γ 90.0
Sc 2i 0.754 0.441 0.439
Sc 2i 0.758 0.201 0.199
Sn 2i 0.260 0.080 0.070
I 2i 0.608 0.870 0.151
I 2i 0.912 0.994 0.734
I 2i 0.894 0.278 0.004
I 2i 0.583 0.125 0.384
I 2i 0.433 0.406 0.138
I 2i 0.419 0.634 0.376
I 2i 0.916 0.758 0.498
I 2i 0.065 0.486 0.746
Sc has 6 I at 2.82–2.86 Å; Sn has 6 I at 2.94–3.17 Å.

VASP's OSZICAR for S19 at 5 GPa, and the stress from its OUTCAR, to which the script adds a correction for the finite basis (the Pulay stress):
       N       E                     dE             d eps       ncg     rms          rms(c)
DAV:   1    -0.516533780266E+03   -0.51653E+03   -0.59689E+00  5928   0.124E+01    0.480E+00
DAV:   2    -0.516523801119E+03    0.99791E-02   -0.61374E-01  6656   0.604E+00    0.345E+00
DAV:   3    -0.516532130096E+03   -0.83290E-02   -0.67029E-02  6496   0.207E+00    0.170E+00
DAV:   4    -0.516535323527E+03   -0.31934E-02   -0.27211E-02  6360   0.691E-01    0.244E-01
DAV:   5    -0.516535630328E+03   -0.30680E-03   -0.67867E-03  5840   0.365E-01    0.357E-01
DAV:   6    -0.516535664644E+03   -0.34316E-04   -0.53303E-04  5432   0.113E-01    0.387E-01
DAV:   7    -0.516535636815E+03    0.27829E-04   -0.27210E-05  3512   0.465E-02    0.383E-01
DAV:   8    -0.516535635417E+03    0.13974E-05   -0.18757E-03  5192   0.159E-01    0.386E-01
DAV:   9    -0.516535561927E+03    0.73490E-04   -0.85027E-04  4848   0.114E-01    0.330E-01
DAV:  10    -0.516535450960E+03    0.11097E-03   -0.70059E-05  5088   0.536E-02    0.288E-01
DAV:  11    -0.516535343947E+03    0.10701E-03   -0.79256E-05  5144   0.407E-02    0.238E-01
DAV:  12    -0.516535285547E+03    0.58400E-04   -0.17351E-05  3136   0.308E-02    0.210E-01
DAV:  13    -0.516535246602E+03    0.38945E-04   -0.32437E-05  3712   0.480E-02    0.176E-01
DAV:  14    -0.516535233815E+03    0.12786E-04   -0.70491E-06  2376   0.433E-02    0.156E-01
DAV:  15    -0.516535217903E+03    0.15912E-04   -0.89560E-06  2304   0.443E-02    0.124E-01
DAV:  16    -0.516535209101E+03    0.88021E-05   -0.88745E-06  2152   0.517E-02    0.108E-01
DAV:  17    -0.516535201790E+03    0.73118E-05   -0.75126E-05  3152   0.509E-02    0.706E-02
DAV:  18    -0.516535202663E+03   -0.87348E-06   -0.74723E-06  2008   0.478E-02
   1 F= -.51653520E+03 E0= -.51653520E+03  d E =-.281462E-14
  in kB      48.05979    48.32593    48.70719    -0.01536     0.36763     0.34056
  external pressure =       48.36 kB  Pullay stress =        0.00 kB

SnI2 at 5 GPa, as DFT relaxed it:
Pnma; a 8.633, b 4.171, c 10.643, α 90.0, β 90.0, γ 90.0
Sn 4c 0.153 0.250 0.833
I 4c 0.013 0.250 0.333
I 4c 0.169 0.750 0.056
Sn has 8 I at 3.02–3.56 Å.

VASP's OSZICAR for SnI2 at 5 GPa, and the stress from its OUTCAR, to which the script adds a correction for the finite basis (the Pulay stress):
       N       E                     dE             d eps       ncg     rms          rms(c)
DAV:   1    -0.297157049970E+03   -0.29716E+03   -0.37412E+00  4024   0.144E+01    0.390E+00
DAV:   2    -0.297186386966E+03   -0.29337E-01   -0.18470E-01  4416   0.645E+00    0.266E+00
DAV:   3    -0.297203336886E+03   -0.16950E-01   -0.43729E-02  4464   0.154E+00    0.577E-01
DAV:   4    -0.297204846329E+03   -0.15094E-02   -0.84945E-03  4056   0.541E-01    0.126E-01
DAV:   5    -0.297204762736E+03    0.83592E-04   -0.48653E-04  4480   0.268E-01    0.109E-01
DAV:   6    -0.297204224572E+03    0.53816E-03   -0.62190E-04  4072   0.208E-01    0.171E-02
DAV:   7    -0.297204042602E+03    0.18197E-03   -0.63861E-05  2936   0.521E-02    0.183E-02
DAV:   8    -0.297203972494E+03    0.70108E-04   -0.74754E-06  2072   0.352E-02    0.104E-02
DAV:   9    -0.297203908884E+03    0.63610E-04   -0.45063E-06  1952   0.274E-02    0.299E-03
DAV:  10    -0.297203909315E+03   -0.43175E-06   -0.15088E-06  1768   0.295E-02
   1 F= -.29720391E+03 E0= -.29720391E+03  d E =-.287029E-22
  in kB      50.04180    49.14965    49.72672     0.00000     0.00000     0.00000
  external pressure =       49.64 kB  Pullay stress =        0.00 kB

ScI3 at 5 GPa, as DFT relaxed it:
R-3; a 6.806, b 6.806, c 18.985, α 90.0, β 90.0, γ 120.0
Sc 6c 0.000 0.000 0.167
I 18f 0.333 0.995 0.254
Sc has 6 I at 2.82 Å.

VASP's OSZICAR for ScI3 at 5 GPa, and the stress from its OUTCAR, to which the script adds a correction for the finite basis (the Pulay stress):
       N       E                     dE             d eps       ncg     rms          rms(c)
DAV:   1    -0.184082206027E+03   -0.18408E+03   -0.22326E+00  5672   0.994E+00    0.274E+00
DAV:   2    -0.184057637732E+03    0.24568E-01   -0.16190E-01  6408   0.438E+00    0.202E+00
DAV:   3    -0.184058447726E+03   -0.80999E-03   -0.21664E-02  6240   0.134E+00    0.110E+00
DAV:   4    -0.184058877103E+03   -0.42938E-03   -0.77336E-03  6096   0.484E-01    0.108E-01
DAV:   5    -0.184058687330E+03    0.18977E-03   -0.12666E-03  6200   0.327E-01    0.159E-01
DAV:   6    -0.184058689557E+03   -0.22271E-05   -0.18715E-04  6072   0.723E-02    0.136E-01
DAV:   7    -0.184058688259E+03    0.12975E-05   -0.53001E-05  6240   0.870E-02    0.624E-02
DAV:   8    -0.184058687892E+03    0.36754E-06   -0.30552E-06  3536   0.302E-02
   1 F= -.18405869E+03 E0= -.18405869E+03  d E =-.496075E-23
  in kB      47.92303    47.92303    47.88066    -0.00000    -0.00000    -0.00000
  external pressure =       47.91 kB  Pullay stress =        0.00 kB
